# A search under pressure: Mg5Sb4S2O9

DFT here is VASP in r²SCAN+rVV10.

S244 at 5 GPa, as DFT relaxed it:
P1; a 5.249, b 8.867, c 12.583, α 88.1, β 79.7, γ 75.1
Mg 0.256 0.252 0.676
Mg 0.849 0.091 0.590
Mg 0.052 0.814 0.423
Mg 0.692 0.773 0.300
Mg 0.403 0.089 0.455
Mg 0.263 0.809 0.177
Mg 0.892 0.527 0.138
Mg 0.047 0.362 0.924
Mg 0.651 0.309 0.800
Mg 0.454 0.524 0.010
Sb 0.383 0.983 0.846
Sb 0.943 0.145 0.284
Sb 0.773 0.397 0.513
Sb 0.452 0.824 0.592
Sb 0.331 0.476 0.314
Sb 0.923 0.632 0.753
Sb 0.859 0.793 0.006
Sb 0.527 0.215 0.087
S 0.191 0.030 0.039
S 0.961 0.018 0.775
S 0.114 0.588 0.560
S 0.343 0.599 0.824
O 0.361 0.691 0.320
O 0.159 0.937 0.518
O 0.306 0.108 0.310
O 0.100 0.247 0.543
O 0.953 0.922 0.282
O 0.664 0.842 0.449
O 0.506 0.031 0.621
O 0.736 0.180 0.439
O 0.602 0.312 0.644
O 0.349 0.208 0.831
O 0.199 0.368 0.059
O 0.152 0.683 0.081
O 0.965 0.554 0.284
O 0.954 0.407 0.769
O 0.696 0.306 0.957
O 0.554 0.439 0.163
O 0.801 0.583 0.980
O 0.646 0.776 0.149
Mg has 5 or 6 S/O at 1.90–2.67 Å; Sb has 3 S/O at 1.93–2.47 Å.

VASP's OSZICAR for S244 at 5 GPa, and the stress from its OUTCAR, to which the script adds a correction for the finite basis (the Pulay stress):
       N       E                     dE             d eps       ncg     rms          rms(c)
DAV:   1    -0.464980084993E+03   -0.46498E+03   -0.46783E+01 11400   0.886E+01    0.166E+01
DAV:   2    -0.456548625663E+03    0.84315E+01   -0.18119E+01 11008   0.689E+01    0.423E+00
DAV:   3    -0.456863441480E+03   -0.31482E+00   -0.70741E+00 11576   0.159E+01    0.320E+00
DAV:   4    -0.456783400006E+03    0.80041E-01   -0.67348E-01 11128   0.933E+00    0.137E+00
DAV:   5    -0.456783573193E+03   -0.17319E-03   -0.90062E-02 11560   0.399E+00    0.712E-01
DAV:   6    -0.456782986235E+03    0.58696E-03   -0.41691E-02 11648   0.257E+00    0.228E-01
DAV:   7    -0.456783069456E+03   -0.83221E-04   -0.71065E-03 11040   0.865E-01    0.103E-01
DAV:   8    -0.456782992281E+03    0.77175E-04   -0.80640E-04 11240   0.421E-01    0.706E-02
DAV:   9    -0.456782955810E+03    0.36472E-04   -0.39489E-04  9840   0.182E-01    0.313E-02
DAV:  10    -0.456782938222E+03    0.17588E-04   -0.38010E-05  6072   0.110E-01    0.131E-02
DAV:  11    -0.456782934835E+03    0.33865E-05   -0.20358E-05  4928   0.822E-02
   1 F= -.45678293E+03 E0= -.45678293E+03  d E =-.155268E-25
  in kB      48.49351    49.01652    49.58650    -0.00879     0.00537    -0.13690
  external pressure =       49.03 kB  Pullay stress =        0.00 kB

S17 at 5 GPa, as DFT relaxed it:
P1; a 5.322, b 7.477, c 7.928, α 107.8, β 109.2, γ 92.3
Mg 0.137 0.474 0.185
Mg 0.717 0.371 0.342
Mg 0.902 0.475 0.747
Mg 0.475 0.526 0.977
Mg 0.340 0.569 0.594
Sb 0.272 0.170 0.487
Sb 0.942 0.828 0.076
Sb 0.785 0.811 0.476
Sb 0.368 0.086 0.917
S 0.782 0.172 0.871
S 0.556 0.999 0.201
O 0.421 0.344 0.102
O 0.076 0.328 0.342
O 0.223 0.353 0.712
O 0.581 0.350 0.535
O 0.833 0.652 0.218
O 0.436 0.667 0.414
O 0.639 0.663 0.849
O 0.143 0.613 0.007
O 0.972 0.629 0.585
Mg has 5 or 6 S/O at 1.91–2.65 Å; Sb has 3 or 4 S/O at 1.94–2.76 Å.

VASP's OSZICAR for S17 at 5 GPa, and the stress from its OUTCAR, to which the script adds a correction for the finite basis (the Pulay stress):
       N       E                     dE             d eps       ncg     rms          rms(c)
DAV:   1    -0.229221893345E+03   -0.22922E+03   -0.73347E+00 15280   0.444E+01    0.548E+00
DAV:   2    -0.228416220993E+03    0.80567E+00   -0.19435E+00 15232   0.321E+01    0.146E+00
DAV:   3    -0.228441126894E+03   -0.24906E-01   -0.71457E-01 15624   0.868E+00    0.122E+00
DAV:   4    -0.228434298542E+03    0.68284E-02   -0.67665E-02 14912   0.352E+00    0.836E-01
DAV:   5    -0.228436402743E+03   -0.21042E-02   -0.11306E-02 15608   0.207E+00    0.295E-01
DAV:   6    -0.228435239625E+03    0.11631E-02   -0.82155E-03 15624   0.179E+00    0.111E-01
DAV:   7    -0.228435130647E+03    0.10898E-03   -0.16186E-03 15296   0.447E-01    0.446E-02
DAV:   8    -0.228435154565E+03   -0.23918E-04   -0.19588E-04 13520   0.267E-01    0.481E-02
DAV:   9    -0.228435100668E+03    0.53896E-04   -0.15891E-04 12712   0.171E-01    0.178E-02
DAV:  10    -0.228435102359E+03   -0.16905E-05   -0.11507E-05  7024   0.782E-02
   1 F= -.22843510E+03 E0= -.22843510E+03  d E =-.991149E-19
  in kB      48.57161    48.50259    48.87916     0.04763    -0.13327     0.02019
  external pressure =       48.65 kB  Pullay stress =        0.00 kB

S15 at 5 GPa, as DFT relaxed it:
P1; a 5.286, b 7.893, c 14.503, α 78.5, β 80.3, γ 71.7
Mg 0.450 0.878 0.703
Mg 0.839 0.038 0.798
Mg 0.704 0.439 0.773
Mg 0.036 0.673 0.752
Mg 0.277 0.233 0.752
Mg 0.450 0.380 0.182
Mg 0.819 0.581 0.297
Mg 0.653 0.985 0.285
Mg 0.010 0.213 0.265
Mg 0.247 0.785 0.234
Sb 0.410 0.795 0.920
Sb 0.765 0.603 0.557
Sb 0.894 0.118 0.598
Sb 0.256 0.395 0.926
Sb 0.377 0.333 0.414
Sb 0.881 0.082 0.064
Sb 0.850 0.648 0.097
Sb 0.189 0.802 0.431
S 0.538 0.928 0.507
S 0.376 0.496 0.609
S 0.674 0.412 0.008
S 0.350 0.046 0.102
O 0.358 0.622 0.837
O 0.542 0.246 0.844
O 0.589 0.080 0.688
O 0.748 0.809 0.847
O 0.746 0.660 0.684
O 0.040 0.427 0.819
O 0.211 0.998 0.832
O 0.950 0.255 0.691
O 0.090 0.900 0.680
O 0.350 0.214 0.310
O 0.507 0.778 0.335
O 0.545 0.602 0.184
O 0.729 0.358 0.358
O 0.766 0.169 0.185
O 0.007 0.962 0.325
O 0.153 0.586 0.354
O 0.900 0.802 0.187
O 0.062 0.448 0.183
Mg has 4 to 6 S/O at 1.92–2.79 Å; Sb has 3 or 4 S/O at 1.94–2.73 Å.

VASP's OSZICAR for S15 at 5 GPa, and the stress from its OUTCAR, to which the script adds a correction for the finite basis (the Pulay stress):
       N       E                     dE             d eps       ncg     rms          rms(c)
DAV:   1    -0.457075823272E+03   -0.45708E+03   -0.11076E+01 11264   0.271E+01    0.386E+00
DAV:   2    -0.456823168670E+03    0.25265E+00   -0.89099E-01 11016   0.143E+01    0.232E+00
DAV:   3    -0.456827672207E+03   -0.45035E-02   -0.27800E-01 11632   0.413E+00    0.148E+00
DAV:   4    -0.456825563163E+03    0.21090E-02   -0.68563E-02 11648   0.331E+00    0.671E-01
DAV:   5    -0.456821469617E+03    0.40935E-02   -0.12682E-02 11432   0.211E+00    0.129E-01
DAV:   6    -0.456821539803E+03   -0.70185E-04   -0.50435E-03 11200   0.795E-01    0.787E-02
DAV:   7    -0.456821539694E+03    0.10855E-06   -0.49363E-04 10496   0.215E-01    0.503E-02
DAV:   8    -0.456821504581E+03    0.35113E-04   -0.29761E-05  5488   0.100E-01    0.213E-02
DAV:   9    -0.456821503239E+03    0.13414E-05   -0.79993E-05  7232   0.784E-02
   1 F= -.45682150E+03 E0= -.45682150E+03  d E =-.591006E-18
  in kB      46.93903    46.84877    47.07486    -0.04086     0.06648    -0.09532
  external pressure =       46.95 kB  Pullay stress =        0.00 kB

S1 at 5 GPa, as DFT relaxed it:
P-1; a 7.632, b 7.819, c 10.613, α 107.0, β 98.2, γ 100.1
Mg 1d 0.500 0.000 0.000
Mg 2i 0.512 0.210 0.292
Mg 2i 0.381 0.543 0.385
Mg 2i 0.538 0.782 0.197
Mg 2i 0.573 0.408 0.104
Mg 1f 0.500 0.000 0.500
Sb 2i 0.191 0.327 0.046
Sb 2i 0.825 0.663 0.420
Sb 2i 0.888 0.141 0.205
Sb 2i 0.205 0.892 0.266
S 2i 0.776 0.067 0.386
S 2i 0.036 0.465 0.321
O 2i 0.375 0.951 0.155
O 2i 0.345 0.125 0.405
O 2i 0.355 0.553 0.057
O 2i 0.388 0.774 0.342
O 2i 0.355 0.346 0.211
O 2i 0.664 0.210 0.148
O 2i 0.703 0.634 0.240
O 2i 0.652 0.824 0.045
O 2i 0.626 0.466 0.429
Mg has 5 or 6 S/O at 1.92–2.69 Å; Sb has 3 S/O at 1.94–2.54 Å.

VASP's OSZICAR for S1 at 5 GPa, and the stress from its OUTCAR, to which the script adds a correction for the finite basis (the Pulay stress):
       N       E                     dE             d eps       ncg     rms          rms(c)
DAV:   1    -0.469229564758E+03   -0.46923E+03   -0.75797E+01  9856   0.899E+01    0.207E+01
DAV:   2    -0.456823191925E+03    0.12406E+02   -0.29223E+01  9856   0.819E+01    0.518E+00
DAV:   3    -0.457338965447E+03   -0.51577E+00   -0.10412E+01 10088   0.181E+01    0.379E+00
DAV:   4    -0.457207944719E+03    0.13102E+00   -0.92918E-01  9976   0.121E+01    0.157E+00
DAV:   5    -0.457207610729E+03    0.33399E-03   -0.11203E-01 10288   0.475E+00    0.837E-01
DAV:   6    -0.457205667107E+03    0.19436E-02   -0.58062E-02 10304   0.288E+00    0.259E-01
DAV:   7    -0.457206135698E+03   -0.46859E-03   -0.10096E-02  9976   0.106E+00    0.148E-01
DAV:   8    -0.457206104487E+03    0.31211E-04   -0.11719E-03  9784   0.487E-01    0.104E-01
DAV:   9    -0.457206007875E+03    0.96612E-04   -0.85545E-04  9448   0.309E-01    0.385E-02
DAV:  10    -0.457205989572E+03    0.18303E-04   -0.11727E-04  7632   0.136E-01    0.164E-02
DAV:  11    -0.457205985626E+03    0.39457E-05   -0.11819E-05  4272   0.638E-02
   1 F= -.45720599E+03 E0= -.45720599E+03  d E =-.758433E-12
  in kB      48.65109    48.88423    48.65571    -0.01627     0.11840    -0.10337
  external pressure =       48.73 kB  Pullay stress =        0.00 kB

Sb at 5 GPa, as DFT relaxed it:
R-3m; a 4.245, b 4.245, c 10.745, α 90.0, β 90.0, γ 120.0
Sb 6c 0.667 0.333 0.071
Sb has 6 neighbours at 2.89–3.20 Å.

VASP's OSZICAR for Sb at 5 GPa, and the stress from its OUTCAR, to which the script adds a correction for the finite basis (the Pulay stress):
       N       E                     dE             d eps       ncg     rms          rms(c)
DAV:   1    -0.505740420636E+02   -0.50574E+02   -0.66130E-01 48480   0.141E+01    0.553E-01
DAV:   2    -0.505808346778E+02   -0.67926E-02   -0.28619E-02 52072   0.170E+00    0.415E-01
DAV:   3    -0.505840561863E+02   -0.32215E-02   -0.66184E-03 46068   0.939E-01    0.267E-02
DAV:   4    -0.505840853013E+02   -0.29115E-04   -0.63322E-04 53544   0.453E-01    0.341E-02
DAV:   5    -0.505840707284E+02    0.14573E-04   -0.10254E-04 52272   0.302E-01    0.178E-02
DAV:   6    -0.505840841319E+02   -0.13404E-04   -0.16822E-05 46456   0.111E-01    0.760E-03
DAV:   7    -0.505840802865E+02    0.38455E-05   -0.14517E-06 29864   0.256E-02    0.264E-03
DAV:   8    -0.505840825601E+02   -0.22736E-05   -0.21706E-07 22864   0.219E-02    0.205E-03
DAV:   9    -0.505840822219E+02    0.33821E-06   -0.14734E-07 19968   0.881E-03
   1 F= -.50584082E+02 E0= -.50583493E+02  d E =-.117806E-02
  in kB      48.97516    48.97516    46.95628     0.00000     0.00000     0.00000
  external pressure =       48.30 kB  Pullay stress =        0.00 kB

Sb2S3 at 5 GPa, as DFT relaxed it:
Pnma; a 10.783, b 3.786, c 10.732, α 90.0, β 90.0, γ 90.0
Sb 4c 0.341 0.750 0.464
Sb 4c 0.485 0.250 0.173
S 4c 0.376 0.750 0.060
S 4c 0.553 0.750 0.373
S 4c 0.786 0.250 0.198
Sb has 5 or 6 S at 2.48–2.96 Å.

VASP's OSZICAR for Sb2S3 at 5 GPa, and the stress from its OUTCAR, to which the script adds a correction for the finite basis (the Pulay stress):
       N       E                     dE             d eps       ncg     rms          rms(c)
DAV:   1    -0.302162888756E+03   -0.30216E+03   -0.57999E+00  7400   0.179E+01    0.299E+00
DAV:   2    -0.302199642184E+03   -0.36753E-01   -0.37903E-01  6880   0.926E+00    0.223E+00
DAV:   3    -0.302219905499E+03   -0.20263E-01   -0.10531E-01  7752   0.451E+00    0.404E-01
DAV:   4    -0.302219062737E+03    0.84276E-03   -0.16833E-02  7256   0.204E+00    0.235E-01
DAV:   5    -0.302219158755E+03   -0.96018E-04   -0.38927E-03  7512   0.869E-01    0.111E-01
DAV:   6    -0.302219173303E+03   -0.14548E-04   -0.51107E-04  6688   0.385E-01    0.469E-02
DAV:   7    -0.302219172628E+03    0.67454E-06   -0.61131E-05  4392   0.217E-01    0.872E-03
DAV:   8    -0.302219184994E+03   -0.12366E-04   -0.12220E-05  3416   0.947E-02    0.645E-03
DAV:   9    -0.302219185859E+03   -0.86445E-06   -0.18402E-05  3400   0.569E-02
   1 F= -.30221919E+03 E0= -.30221919E+03  d E =-.338935E-28
  in kB      48.85906    49.47457    49.35102     0.00000     0.00000     0.00000
  external pressure =       49.23 kB  Pullay stress =        0.00 kB

Mg4Sb2O9 at 5 GPa, as DFT relaxed it:
P-3c1; a 5.106, b 5.106, c 13.758, α 90.0, β 90.0, γ 120.0
Mg 4d 0.333 0.667 0.483
Mg 4d 0.333 0.667 0.687
Sb 4c 0.000 0.000 0.857
O 6f 0.000 0.289 0.250
O 12g 0.673 0.645 0.915
Mg has 6 O at 2.02–2.11 Å; Sb has 6 O at 1.92–2.08 Å.

VASP's OSZICAR for Mg4Sb2O9 at 5 GPa, and the stress from its OUTCAR, to which the script adds a correction for the finite basis (the Pulay stress):
       N       E                     dE             d eps       ncg     rms          rms(c)
DAV:   1    -0.310412693484E+03   -0.31041E+03   -0.63097E+00  4384   0.395E+01    0.258E+00
DAV:   2    -0.310326419391E+03    0.86274E-01   -0.83706E-01  4936   0.129E+01    0.137E+00
DAV:   3    -0.310328297232E+03   -0.18778E-02   -0.21013E-01  5056   0.550E+00    0.111E+00
DAV:   4    -0.310330211628E+03   -0.19144E-02   -0.31852E-02  4760   0.143E+00    0.119E+00
DAV:   5    -0.310331119902E+03   -0.90827E-03   -0.23733E-03  5096   0.697E-01    0.142E+00
DAV:   6    -0.310334002226E+03   -0.28823E-02   -0.66417E-02  4880   0.281E+00    0.101E+00
DAV:   7    -0.310329426177E+03    0.45760E-02   -0.10858E-02  4976   0.125E+00    0.471E-01
DAV:   8    -0.310328596573E+03    0.82960E-03   -0.15766E-02  4816   0.112E+00    0.151E-01
DAV:   9    -0.310328243290E+03    0.35328E-03   -0.32171E-03  4720   0.660E-01    0.128E-01
DAV:  10    -0.310328273840E+03   -0.30550E-04   -0.42796E-04  4368   0.157E-01    0.714E-02
DAV:  11    -0.310328255654E+03    0.18187E-04   -0.13736E-04  3888   0.129E-01    0.148E-02
DAV:  12    -0.310328256116E+03   -0.46262E-06   -0.94458E-06  2256   0.480E-02
   1 F= -.31032826E+03 E0= -.31032826E+03  d E =-.106984E-22
  in kB      49.13845    49.13845    49.23625    -0.00000     0.00000    -0.00000
  external pressure =       49.17 kB  Pullay stress =        0.00 kB

MgO at 5 GPa, as DFT relaxed it:
Fm-3m; a 4.149, b 4.149, c 4.149, α 90.0, β 90.0, γ 90.0
Mg 4b 0.500 0.000 0.000
O 4a 0.000 0.000 0.000
Mg has 6 O at 2.07 Å.

VASP's OSZICAR for MgO at 5 GPa, and the stress from its OUTCAR, to which the script adds a correction for the finite basis (the Pulay stress):
       N       E                     dE             d eps       ncg     rms          rms(c)
DAV:   1    -0.158884764950E+02   -0.15888E+02   -0.30787E-01  3600   0.206E+00    0.309E-01
DAV:   2    -0.158863393038E+02    0.21372E-02   -0.11682E-02  4032   0.381E-01    0.164E-01
DAV:   3    -0.158863172055E+02    0.22098E-04   -0.32173E-04  3712   0.545E-02    0.953E-02
DAV:   4    -0.158863475490E+02   -0.30343E-04   -0.14709E-04  4112   0.861E-02    0.901E-03
DAV:   5    -0.158863506966E+02   -0.31477E-05   -0.74026E-06  3488   0.126E-02    0.588E-03
DAV:   6    -0.158863497007E+02    0.99593E-06   -0.27787E-06  4176   0.810E-03    0.379E-04
DAV:   7    -0.158863494928E+02    0.20785E-06   -0.29036E-08  2384   0.751E-04
   1 F= -.15886349E+02 E0= -.15886349E+02  d E =-.197167E-71
  in kB      48.46613    48.46613    48.46613     0.00000    -0.00000     0.00000
  external pressure =       48.47 kB  Pullay stress =        0.00 kB
